# A comparison of methods: Hg2Ge3Ru3Pb4F44 (part 1 of 2)

The nominal charges in Hg2Ge3Ru3Pb4F44 are Hg +2, Ge +4, Ru +4, Pb +4 and F -1.

VASP's OUTCAR for polymorph F1, relaxed in r2SCAN+D3(BJ)
  FREE ENERGIE OF THE ION-ELECTRON SYSTEM (eV)
  ---------------------------------------------------
  free  energy   TOTEN  =      -699.33863789 eV
  energy  without entropy=     -699.33863789  energy(sigma->0) =     -699.33863789
 Edisp (eV)   -2.70984
  in kB      -3.74293    -3.70854    -3.65188     0.00039    -0.02489    -0.03220
  external pressure =       -3.70 kB  Pullay stress =        0.00 kB
 VOLUME and BASIS-vectors are now :
 -----------------------------------------------------------------------------
  energy-cutoff  :      600.00
  volume of cell :      785.73
      direct lattice vectors                 reciprocal lattice vectors
     7.864619595  0.012858083  0.005115426     0.127203318 -0.022722314 -0.022196099
     1.388636968  7.757516541  0.016692187    -0.000196402  0.128990319 -0.022273965
     2.647292057  2.229661823 12.888807796    -0.000050231 -0.000158036  0.077624351
  length of vectors
     7.864631770  7.880840954 13.345445421     0.131109323  0.130899467  0.077624528

VASP's OUTCAR for polymorph F1, relaxed in r2SCAN+D4
  FREE ENERGIE OF THE ION-ELECTRON SYSTEM (eV)
  ---------------------------------------------------
  free  energy   TOTEN  =      -699.38695531 eV
  energy  without entropy=     -699.38695531  energy(sigma->0) =     -699.38695531
  Edisp (eV):   -2.75271
  in kB      -4.01195    -3.97343    -3.90403    -0.00598    -0.02488    -0.04840
  external pressure =       -3.96 kB  Pullay stress =        0.00 kB
 VOLUME and BASIS-vectors are now :
 -----------------------------------------------------------------------------
  energy-cutoff  :      600.00
  volume of cell :      787.23
      direct lattice vectors                 reciprocal lattice vectors
     7.869945747  0.013038911  0.004967378     0.127117296 -0.022706718 -0.022175863
     1.389747218  7.762380492  0.018160539    -0.000199519  0.128914319 -0.022285166
     2.648884525  2.233576695 12.896987966    -0.000048679 -0.000172781  0.077577406
  length of vectors
     7.869958116  7.885827670 13.354315882     0.131019735  0.130826488  0.077577613

VASP's OUTCAR for polymorph S97, relaxed in r2SCAN+D3(BJ)
  FREE ENERGIE OF THE ION-ELECTRON SYSTEM (eV)
  ---------------------------------------------------
  free  energy   TOTEN  =      -698.61400500 eV
  energy  without entropy=     -698.61400500  energy(sigma->0) =     -698.61400500
 Edisp (eV)   -2.62075
  in kB      -4.92206    -4.92794    -4.76995    -0.12038    -0.17221    -0.07091
  external pressure =       -4.87 kB  Pullay stress =        0.00 kB
 VOLUME and BASIS-vectors are now :
 -----------------------------------------------------------------------------
  energy-cutoff  :      600.00
  volume of cell :      809.51
      direct lattice vectors                 reciprocal lattice vectors
     7.617913360 -0.027086913 -0.011093479     0.131135042 -0.028225683 -0.023442979
     1.785707542  8.309570961 -0.015974093     0.000429466  0.120253351  0.001292797
     2.252534217 -0.145386232 12.775244922     0.000114409  0.000125854  0.078257645
  length of vectors
     7.617969593  8.499292686 12.973123386     0.136171442  0.120261066  0.078257830

VASP's OUTCAR for polymorph S97, relaxed in r2SCAN+D4
  FREE ENERGIE OF THE ION-ELECTRON SYSTEM (eV)
  ---------------------------------------------------
  free  energy   TOTEN  =      -698.64809137 eV
  energy  without entropy=     -698.64809137  energy(sigma->0) =     -698.64809137
  Edisp (eV):   -2.64381
  in kB      -4.59092    -4.52183    -4.48318    -0.16501    -0.14462     0.03850
  external pressure =       -4.53 kB  Pullay stress =        0.00 kB
 VOLUME and BASIS-vectors are now :
 -----------------------------------------------------------------------------
  energy-cutoff  :      600.00
  volume of cell :      812.89
      direct lattice vectors                 reciprocal lattice vectors
     7.624839012 -0.034576679 -0.016406470     0.130972904 -0.028048569 -0.023336469
     1.779191752  8.325334243 -0.020903062     0.000547070  0.120001760  0.001344497
     2.245768300 -0.153521375 12.788603308     0.000168919  0.000160160  0.078166881
  length of vectors
     7.624935061  8.513351308 12.985199985     0.135960342  0.120010539  0.078167228

VASP's OUTCAR for polymorph S105, relaxed in r2SCAN+D3(BJ)
  FREE ENERGIE OF THE ION-ELECTRON SYSTEM (eV)
  ---------------------------------------------------
  free  energy   TOTEN  =      -698.59590714 eV
  energy  without entropy=     -698.59590714  energy(sigma->0) =     -698.59590714
 Edisp (eV)   -2.52404
  in kB      -4.41844    -4.25295    -4.51923     0.10029    -0.10650    -0.04002
  external pressure =       -4.40 kB  Pullay stress =        0.00 kB
 VOLUME and BASIS-vectors are now :
 -----------------------------------------------------------------------------
  energy-cutoff  :      600.00
  volume of cell :      839.42
      direct lattice vectors                 reciprocal lattice vectors
     7.919903087  0.020943198  0.002580323     0.126212647  0.018405818  0.008753686
    -1.154655416  7.918831603 -0.002336939    -0.000341987  0.126238785  0.025057633
    -0.540456029 -2.657238710 13.379625906    -0.000024400  0.000018500  0.074743194
  length of vectors
     7.919931198  8.002570122 13.651644578     0.127847697  0.128702109  0.074743200

VASP's OUTCAR for polymorph S105, relaxed in r2SCAN+D4
  FREE ENERGIE OF THE ION-ELECTRON SYSTEM (eV)
  ---------------------------------------------------
  free  energy   TOTEN  =      -698.64965757 eV
  energy  without entropy=     -698.64965757  energy(sigma->0) =     -698.64965757
  Edisp (eV):   -2.57638
  in kB      -3.86853    -3.78159    -4.01133     0.10150    -0.10447    -0.00352
  external pressure =       -3.89 kB  Pullay stress =        0.00 kB
 VOLUME and BASIS-vectors are now :
 -----------------------------------------------------------------------------
  energy-cutoff  :      600.00
  volume of cell :      839.53
      direct lattice vectors                 reciprocal lattice vectors
     7.923434153  0.025812576  0.002974514     0.126144916  0.018324677  0.008760752
    -1.150324144  7.921313665 -0.005475928    -0.000420554  0.126197983  0.025124788
    -0.541653869 -2.663875162 13.371172859    -0.000028234  0.000047606  0.074796096
  length of vectors
     7.923476756  8.004404150 13.644701661     0.127769653  0.128675416  0.074796116

VASP's OUTCAR for polymorph S105, relaxed in r2SCAN+rVV10
  FREE ENERGIE OF THE ION-ELECTRON SYSTEM (eV)
  ---------------------------------------------------
  free  energy   TOTEN  =      -678.73550856 eV
  energy  without entropy=     -678.73550856  energy(sigma->0) =     -678.73550856
  in kB      -4.36119    -4.17974    -4.29671    -0.15896     0.01597    -0.15925
  external pressure =       -4.28 kB  Pullay stress =        0.00 kB
 VOLUME and BASIS-vectors are now :
 -----------------------------------------------------------------------------
  energy-cutoff  :      600.00
  volume of cell :      822.00
      direct lattice vectors                 reciprocal lattice vectors
     7.865994921  0.000630438 -0.003977130     0.127132416  0.018931708  0.008768237
    -1.168163515  7.843292549  0.002797497     0.000002507  0.127488873  0.025166960
    -0.527227161 -2.629986063 13.322836160     0.000037951 -0.000021118  0.075056426
  length of vectors
     7.865995952  7.929807805 13.590171393     0.128833003  0.129949177  0.075056439

VASP's OUTCAR for polymorph S122, relaxed in r2SCAN+D3(BJ)
  FREE ENERGIE OF THE ION-ELECTRON SYSTEM (eV)
  ---------------------------------------------------
  free  energy   TOTEN  =      -698.51452694 eV
  energy  without entropy=     -698.51452694  energy(sigma->0) =     -698.51452694
 Edisp (eV)   -2.52571
  in kB      -3.01236    -3.62789    -2.87667     0.07310     0.05721     0.01948
  external pressure =       -3.17 kB  Pullay stress =        0.00 kB
 VOLUME and BASIS-vectors are now :
 -----------------------------------------------------------------------------
  energy-cutoff  :      600.00
  volume of cell :      838.39
      direct lattice vectors                 reciprocal lattice vectors
     7.678867346  0.004915135 -0.006595862     0.130230261  0.022776418  0.020140623
    -1.459972675  8.361322063 -0.015309695    -0.000069275  0.119601736  0.008476262
    -1.857709356 -0.926644480 13.059954134     0.000065691  0.000151708  0.076590056
  length of vectors
     7.678871752  8.487841966 13.223923624     0.133732310  0.119901739  0.076590234

VASP's OUTCAR for polymorph S122, relaxed in r2SCAN+D4
  FREE ENERGIE OF THE ION-ELECTRON SYSTEM (eV)
  ---------------------------------------------------
  free  energy   TOTEN  =      -698.55495434 eV
  energy  without entropy=     -698.55495434  energy(sigma->0) =     -698.55495434
  Edisp (eV):   -2.54407
  in kB      -4.00080    -4.67796    -4.17744     0.16619     0.04891    -0.09837
  external pressure =       -4.29 kB  Pullay stress =        0.00 kB
 VOLUME and BASIS-vectors are now :
 -----------------------------------------------------------------------------
  energy-cutoff  :      600.00
  volume of cell :      845.65
      direct lattice vectors                 reciprocal lattice vectors
     7.707536456  0.009056861 -0.009173670     0.129740494  0.022662557  0.020148715
    -1.460919056  8.381204690 -0.019810969    -0.000130051  0.119312076  0.008526667
    -1.869517158 -0.937718253 13.092803655     0.000090708  0.000196412  0.076404855
  length of vectors
     7.707547237  8.507600661 13.258805281     0.133237224  0.119616438  0.076405161

VASP's OUTCAR for polymorph S100, relaxed in r2SCAN+D3(BJ)
  FREE ENERGIE OF THE ION-ELECTRON SYSTEM (eV)
  ---------------------------------------------------
  free  energy   TOTEN  =      -698.87280777 eV
  energy  without entropy=     -698.87280777  energy(sigma->0) =     -698.87280777
 Edisp (eV)   -2.55847
  in kB      -4.18692    -4.09432    -4.58281    -0.00190    -0.03976    -0.08813
  external pressure =       -4.29 kB  Pullay stress =        0.00 kB
 VOLUME and BASIS-vectors are now :
 -----------------------------------------------------------------------------
  energy-cutoff  :      600.00
  volume of cell :      827.97
      direct lattice vectors                 reciprocal lattice vectors
     7.641185565 -0.015409596  0.010359515     0.130828127 -0.019243734  0.002072489
     1.194179169  8.120939425  0.021702727     0.000271575  0.123144331 -0.017138988
     0.061769098  1.856996398 13.343573729    -0.000102012 -0.000185349  0.074968709
  length of vectors
     7.641208126  8.208300192 13.472312753     0.132252090  0.124331593  0.074969007

VASP's OUTCAR for polymorph S100, relaxed in r2SCAN+D4
  FREE ENERGIE OF THE ION-ELECTRON SYSTEM (eV)
  ---------------------------------------------------
  free  energy   TOTEN  =      -698.92172372 eV
  energy  without entropy=     -698.92172372  energy(sigma->0) =     -698.92172372
  Edisp (eV):   -2.58617
  in kB      -5.18292    -5.14151    -5.37599    -0.06382     0.03085    -0.02212
  external pressure =       -5.23 kB  Pullay stress =        0.00 kB
 VOLUME and BASIS-vectors are now :
 -----------------------------------------------------------------------------
  energy-cutoff  :      600.00
  volume of cell :      834.91
      direct lattice vectors                 reciprocal lattice vectors
     7.669269766 -0.000000000  0.000000000     0.130390510 -0.018349458  0.001822141
     1.148442577  8.160786545  0.000000000     0.000000000  0.122537208 -0.017451004
     0.080932785  1.899783193 13.339870208     0.000000000  0.000000000  0.074963248
  length of vectors
     7.669269766  8.241198783 13.474711999     0.131687919  0.123773604  0.074963248

VASP's OUTCAR for polymorph S100, relaxed in r2SCAN+rVV10
  FREE ENERGIE OF THE ION-ELECTRON SYSTEM (eV)
  ---------------------------------------------------
  free  energy   TOTEN  =      -679.05503453 eV
  energy  without entropy=     -679.05503453  energy(sigma->0) =     -679.05503453
  in kB      -4.68103    -4.29174    -4.40803     0.03510     0.11275    -0.08038
  external pressure =       -4.46 kB  Pullay stress =        0.00 kB
 VOLUME and BASIS-vectors are now :
 -----------------------------------------------------------------------------
  energy-cutoff  :      600.00
  volume of cell :      811.27
      direct lattice vectors                 reciprocal lattice vectors
     7.592515817 -0.003680410 -0.016388451     0.131703303 -0.019715807  0.001951057
     1.206717805  8.059940877 -0.010498715     0.000023303  0.124044677 -0.017061009
     0.076545672  1.822945233 13.254106473     0.000162867  0.000073879  0.075437213
  length of vectors
     7.592534396  8.149780674 13.379100379     0.133185133  0.125212461  0.075437425

VASP's OUTCAR for polymorph F3, relaxed in r2SCAN+D3(BJ)
  FREE ENERGIE OF THE ION-ELECTRON SYSTEM (eV)
  ---------------------------------------------------
  free  energy   TOTEN  =      -698.86984584 eV
  energy  without entropy=     -698.86984584  energy(sigma->0) =     -698.86984584
 Edisp (eV)   -2.71556
  in kB      -3.29018    -3.35685    -3.36002     0.01733     0.02438     0.04343
  external pressure =       -3.34 kB  Pullay stress =        0.00 kB
 VOLUME and BASIS-vectors are now :
 -----------------------------------------------------------------------------
  energy-cutoff  :      600.00
  volume of cell :      783.52
      direct lattice vectors                 reciprocal lattice vectors
     5.318599501 -0.000058512  0.005649745     0.188005908  0.045829546  0.013195360
    -2.320410301  9.518269661  0.002490789    -0.000002416  0.105059644  0.003361993
    -0.965469662 -0.495267936 15.476039528    -0.000068634 -0.000033640  0.064610657
  length of vectors
     5.318602502  9.797028504 15.514033050     0.193960528  0.105113423  0.064610702

VASP's OUTCAR for polymorph F3, relaxed in r2SCAN+D4
  FREE ENERGIE OF THE ION-ELECTRON SYSTEM (eV)
  ---------------------------------------------------
  free  energy   TOTEN  =      -698.90843132 eV
  energy  without entropy=     -698.90843132  energy(sigma->0) =     -698.90843132
  Edisp (eV):   -2.74937
  in kB      -3.59215    -3.62611    -3.62445     0.04682     0.07654     0.08806
  external pressure =       -3.61 kB  Pullay stress =        0.00 kB
 VOLUME and BASIS-vectors are now :
 -----------------------------------------------------------------------------
  energy-cutoff  :      600.00
  volume of cell :      785.43
      direct lattice vectors                 reciprocal lattice vectors
     5.323652402  0.001201603  0.006569387     0.187814433  0.045747082  0.013132693
    -2.320360643  9.524428810  0.006274097    -0.000027785  0.104984221  0.003313286
    -0.963845604 -0.489048004 15.487808528    -0.000079653 -0.000061933  0.064560001
  length of vectors
     5.323656591  9.803002450 15.525475171     0.193751192  0.105036495  0.064560080

VASP's OUTCAR for polymorph S139, relaxed in r2SCAN+D3(BJ)
  FREE ENERGIE OF THE ION-ELECTRON SYSTEM (eV)
  ---------------------------------------------------
  free  energy   TOTEN  =      -698.49686597 eV
  energy  without entropy=     -698.44873618  energy(sigma->0) =     -698.47280108
 Edisp (eV)   -2.57691
  in kB      -4.66293    -5.05683    -4.82878    -0.06293    -0.08331     0.09195
  external pressure =       -4.85 kB  Pullay stress =        0.00 kB
 VOLUME and BASIS-vectors are now :
 -----------------------------------------------------------------------------
  energy-cutoff  :      600.00
  volume of cell :      824.11
      direct lattice vectors                 reciprocal lattice vectors
     7.864215423 -0.004340118  0.007898032     0.127165879 -0.023698280 -0.020602163
     1.485363548  7.963119146  0.008510508     0.000067598  0.125564515  0.001691687
     2.098856015 -0.178434575 13.160339801    -0.000076361 -0.000066978  0.075997150
  length of vectors
     7.864220587  8.100471827 13.327849757     0.130985565  0.125575929  0.075997218

VASP's OUTCAR for polymorph S139, relaxed in r2SCAN+D4
  FREE ENERGIE OF THE ION-ELECTRON SYSTEM (eV)
  ---------------------------------------------------
  free  energy   TOTEN  =      -698.53555126 eV
  energy  without entropy=     -698.48730610  energy(sigma->0) =     -698.51142868
  Edisp (eV):   -2.61139
  in kB      -4.61202    -4.96671    -4.68858    -0.10227    -0.12330     0.07761
  external pressure =       -4.76 kB  Pullay stress =        0.00 kB
 VOLUME and BASIS-vectors are now :
 -----------------------------------------------------------------------------
  energy-cutoff  :      600.00
  volume of cell :      825.92
      direct lattice vectors                 reciprocal lattice vectors
     7.869178197 -0.006305192  0.008716259     0.127081952 -0.023643315 -0.020605256
     1.484319678  7.970883588  0.008353740     0.000098628  0.125436462  0.001695790
     2.101592763 -0.179667130 13.167632521    -0.000084184 -0.000063928  0.075956360
  length of vectors
     7.869185550  8.107913410 13.335498439     0.130894635  0.125447963  0.075956433

VASP's OUTCAR for polymorph S139, relaxed in r2SCAN+rVV10
  FREE ENERGIE OF THE ION-ELECTRON SYSTEM (eV)
  ---------------------------------------------------
  free  energy   TOTEN  =      -678.67237600 eV
  energy  without entropy=     -678.62645770  energy(sigma->0) =     -678.64941685
  in kB      -3.53705    -3.59738    -3.41120    -0.05738    -0.01809     0.07210
  external pressure =       -3.52 kB  Pullay stress =        0.00 kB
 VOLUME and BASIS-vectors are now :
 -----------------------------------------------------------------------------
  energy-cutoff  :      600.00
  volume of cell :      804.22
      direct lattice vectors                 reciprocal lattice vectors
     7.799643952  0.008526320 -0.007336079     0.128217678 -0.023933534 -0.020695985
     1.468899191  7.876324158 -0.008186543    -0.000137220  0.126990139  0.001702331
     2.080876712 -0.173252588 13.091994818     0.000071761  0.000065997  0.076372021
  length of vectors
     7.799652063  8.012129186 13.257465544     0.132064041  0.127001623  0.076372084

VASP's OUTCAR for polymorph S206, relaxed in r2SCAN+D3(BJ)
  FREE ENERGIE OF THE ION-ELECTRON SYSTEM (eV)
  ---------------------------------------------------
  free  energy   TOTEN  =      -698.43627447 eV
  energy  without entropy=     -698.43627428  energy(sigma->0) =     -698.43627437
 Edisp (eV)   -2.59427
  in kB      -2.80158    -3.12576    -3.07010     0.04565    -0.06030     0.04982
  external pressure =       -3.00 kB  Pullay stress =        0.00 kB
 VOLUME and BASIS-vectors are now :
 -----------------------------------------------------------------------------
  energy-cutoff  :      600.00
  volume of cell :      818.00
      direct lattice vectors                 reciprocal lattice vectors
     7.930635673 -0.020007574  0.031956056     0.126109121 -0.027124338 -0.020909609
     1.682170670  7.824527202 -0.004689312     0.000332695  0.127730169 -0.002594639
     2.242264842  0.261964418 13.183624429    -0.000305560  0.000111180  0.075901436
  length of vectors
     7.930725293  8.003308447 13.375512329     0.130676899  0.127756953  0.075902132

VASP's OUTCAR for polymorph S206, relaxed in r2SCAN+D4
  FREE ENERGIE OF THE ION-ELECTRON SYSTEM (eV)
  ---------------------------------------------------
  free  energy   TOTEN  =      -698.47326141 eV
  energy  without entropy=     -698.47326115  energy(sigma->0) =     -698.47326128
  Edisp (eV):   -2.61439
  in kB      -3.63075    -4.04317    -3.97499     0.02417    -0.07553     0.04288
  external pressure =       -3.88 kB  Pullay stress =        0.00 kB
 VOLUME and BASIS-vectors are now :
 -----------------------------------------------------------------------------
  energy-cutoff  :      600.00
  volume of cell :      823.08
      direct lattice vectors                 reciprocal lattice vectors
     7.955307097 -0.022345351  0.037932523     0.125726235 -0.027065257 -0.020973861
     1.685133080  7.833106537 -0.006656153     0.000370458  0.127581418 -0.002537566
     2.258995987  0.256199921 13.210774259    -0.000360815  0.000141994  0.075754735
  length of vectors
     7.955428914  8.012320252 13.404971384     0.130305476  0.127607189  0.075755727

VASP's OUTCAR for polymorph S206, relaxed in r2SCAN+rVV10
  FREE ENERGIE OF THE ION-ELECTRON SYSTEM (eV)
  ---------------------------------------------------
  free  energy   TOTEN  =      -678.63935277 eV
  energy  without entropy=     -678.63935273  energy(sigma->0) =     -678.63935275
  in kB      -4.48476    -4.38666    -4.55890     0.02485    -0.02225    -0.18106
  external pressure =       -4.48 kB  Pullay stress =        0.00 kB
 VOLUME and BASIS-vectors are now :
 -----------------------------------------------------------------------------
  energy-cutoff  :      600.00
  volume of cell :      797.43
      direct lattice vectors                 reciprocal lattice vectors
     7.815298665 -0.000769320 -0.003561768     0.127942081 -0.027529714 -0.020564251
     1.678149071  7.798379259  0.000910920     0.000011359  0.128229653 -0.002773013
     2.163647324  0.282728816 13.082805799     0.000034831 -0.000016423  0.076430798
  length of vectors
     7.815299515  7.976898157 13.263525659     0.132476223  0.128259633  0.076430807

VASP's OUTCAR for polymorph S150, relaxed in r2SCAN+D3(BJ)
  FREE ENERGIE OF THE ION-ELECTRON SYSTEM (eV)
  ---------------------------------------------------
  free  energy   TOTEN  =      -698.67913624 eV
  energy  without entropy=     -698.67913624  energy(sigma->0) =     -698.67913624
 Edisp (eV)   -2.68776
  in kB      -4.59984    -4.49753    -4.50164    -0.13394    -0.00878     0.04587
  external pressure =       -4.53 kB  Pullay stress =        0.00 kB
 VOLUME and BASIS-vectors are now :
 -----------------------------------------------------------------------------
  energy-cutoff  :      600.00
  volume of cell :      790.31
      direct lattice vectors                 reciprocal lattice vectors
     7.758949877 -0.017523426  0.002640160     0.128824923 -0.029583826 -0.024441527
     1.864699995  8.121155534 -0.001432876     0.000279017  0.123070569 -0.003129155
     2.450447370  0.313195815 12.536580261    -0.000027098  0.000020297  0.079771359
  length of vectors
     7.758970114  8.332483143 12.777661310     0.134418941  0.123110659  0.079771366

VASP's OUTCAR for polymorph S150, relaxed in r2SCAN+D4
  FREE ENERGIE OF THE ION-ELECTRON SYSTEM (eV)
  ---------------------------------------------------
  free  energy   TOTEN  =      -698.71119173 eV
  energy  without entropy=     -698.71119173  energy(sigma->0) =     -698.71119173
  Edisp (eV):   -2.71687
  in kB      -4.40136    -4.32009    -4.28939    -0.09416    -0.00343     0.08780
  external pressure =       -4.34 kB  Pullay stress =        0.00 kB
 VOLUME and BASIS-vectors are now :
 -----------------------------------------------------------------------------
  energy-cutoff  :      600.00
  volume of cell :      791.56
      direct lattice vectors                 reciprocal lattice vectors
     7.762331470 -0.017916627  0.002703235     0.128767557 -0.029558964 -0.024437089
     1.865110294  8.127091537 -0.002566024     0.000284937  0.122978876 -0.003110522
     2.451599404  0.311533822 12.541504267    -0.000027697  0.000031533  0.079739883
  length of vectors
     7.762352618  8.338360740 12.782672735     0.134357685  0.123018537  0.079739894

VASP's OUTCAR for polymorph S150, relaxed in r2SCAN+rVV10
  FREE ENERGIE OF THE ION-ELECTRON SYSTEM (eV)
  ---------------------------------------------------
  free  energy   TOTEN  =      -678.95703149 eV
  energy  without entropy=     -678.95703149  energy(sigma->0) =     -678.95703149
  in kB      -4.39125    -4.39638    -4.19163     0.14593    -0.10570     0.01615
  external pressure =       -4.33 kB  Pullay stress =        0.00 kB
 VOLUME and BASIS-vectors are now :
 -----------------------------------------------------------------------------
  energy-cutoff  :      600.00
  volume of cell :      775.66
      direct lattice vectors                 reciprocal lattice vectors
     7.720403788  0.081356436  0.001977241     0.129837037 -0.028837787 -0.024383694
     1.788733661  8.077142573 -0.028012024    -0.001306641  0.124082980 -0.003616631
     2.427732087  0.388941253 12.467074830    -0.000023528  0.000283373  0.080207019
  length of vectors
     7.720832691  8.272882504 12.707207136     0.135217745  0.124142553  0.080207523

VASP's OUTCAR for HgGeF6, relaxed in r2SCAN+D3(BJ)
  FREE ENERGIE OF THE ION-ELECTRON SYSTEM (eV)
  ---------------------------------------------------
  free  energy   TOTEN  =      -100.36879852 eV
  energy  without entropy=     -100.36879852  energy(sigma->0) =     -100.36879852
 Edisp (eV)   -0.43928
  in kB      -3.81241    -3.81241    -4.14999    -0.00004    -0.00000     0.00000
  external pressure =       -3.92 kB  Pullay stress =        0.00 kB
 VOLUME and BASIS-vectors are now :
 -----------------------------------------------------------------------------
  energy-cutoff  :      600.00
  volume of cell :      105.13
      direct lattice vectors                 reciprocal lattice vectors
    -2.532174436  4.385854777  0.000000000    -0.197458750  0.114002863  0.070424414
     2.532174436  4.385854777  0.000000000     0.197458750  0.114002863  0.070424414
     0.000000000  2.923903184 -4.733207054     0.000000000  0.000000000 -0.211273242
  length of vectors
     5.064348872  5.064348872  5.563493403     0.238634048  0.238634048  0.211273242
